# A search for the easiest hydrolysis for F1-1: Al5Bi2Cl21

Its self-consistent runs, the preliminary ones and those for corrections included. Energies and band edges depend on the cutoff and k-points, and different programs and functionals share no zero
| Program | Functional | Cutoff (eV) | Cell | Å³/atom | k-points | Energy (eV) | Pressure (GPa) | Largest force (eV/Å) |
| --- | --- | --- | --- | --- | --- | --- | --- | --- |
| VASP | r2scan+rvv10 (spin) | 500 | Al2Cl6 | 23.425 | 10 | −62.46462 |  | 0.0332 |
| VASP | r2scan+rvv10 | 600 | Al2Cl6 | 21.958 | 10 | −62.51105 | 0.024 | 0.0033 |
| VASP | r2scan+rvv10 | 600 | Al2Cl6 | 21.958 | 39 | −62.51158 | 0.114 | 0.0037 |
| VASP | r2scan+rvv10 (spin) | 500 | Bi4Cl12 | 27.459 | 6 | −319.45058 |  | 0.0131 |
| VASP | r2scan+rvv10 | 600 | Bi4Cl12 | 25.973 | 5 | −319.55490 | 0.029 | 0.0068 |
| VASP | r2scan+rvv10 | 600 | Bi4Cl12 | 25.973 | 16 | −319.56049 | 0.105 | 0.0097 |
| VASP | r2scan+rvv10 | 600 | O1H2 | 650.000 | 1 | −15.06426 | −0.002 | 0.0012 |
| VASP | r2scan+rvv10 | 600 | O1H2 | 650.000 | 1 | −15.06427 | −0.002 | 0.0012 |
| VASP | r2scan+rvv10 | 600 | Cl1H1 | 975.000 | 1 | −10.09777 | −0.000 | 0.0006 |
| VASP | r2scan+rvv10 | 600 | Cl1H1 | 975.000 | 1 | −10.09772 | −0.000 | 0.0006 |
| VASP | r2scan+rvv10 (spin) | 500 | Al4O6 | 8.514 | 13 | −95.09788 |  | 0.0294 |
| VASP | r2scan+rvv10 | 600 | Al4O6 | 8.441 | 10 | −95.10422 | 0.030 | 0.0027 |
| VASP | r2scan+rvv10 | 600 | Al4O6 | 8.441 | 32 | −95.10554 | 0.064 | 0.0028 |
| VASP | r2scan+rvv10 (spin) | 500 | Al4Bi4Cl24 | 31.604 | 4 | −444.09546 |  | 0.0539 |
| VASP | r2scan+rvv10 | 600 | Al4Bi4Cl24 | 28.361 | 3 | −444.40408 | −0.001 | 0.0060 |
| VASP | r2scan+rvv10 | 600 | Al4Bi4Cl24 | 28.366 | 3 | −444.40382 | 0.001 | 0.0012 |
| VASP | r2scan+rvv10 | 600 | Al4Bi4Cl24 | 28.366 | 11 | −444.40121 | 0.065 | 0.0017 |
| VASP | r2scan+rvv10 (spin) | 500 | Al2Cl2O2 | 15.217 | 18 | −52.49212 |  | 0.1169 |
| VASP | r2scan+rvv10 | 600 | Al2Cl2O2 | 14.697 | 15 | −52.50459 | 0.002 | 0.0035 |
| VASP | r2scan+rvv10 | 600 | Al2Cl2O2 | 14.697 | 54 | −52.50864 | 0.046 | 0.0012 |
